# Powder patterns and thermal motion: KSe5Br3N4O3, polymorph S2

DFT here is VASP in r²SCAN+rVV10. “The potential” is a learned interatomic potential.

The nominal charges in KSe5Br3N4O3 are K +1, Se +4, Br -1, N -3 and O -2.

Conventional cell of polymorph S2 in DFT, without thermal expansion
| Space group | a (Å) | b | c | α (°) | β | γ |
| --- | --- | --- | --- | --- | --- | --- |
| P1 | 10.006 | 13.647 | 13.976 | 118.5 | 96.7 | 96.4 |

Its highest X-ray peaks from 2θ = 3.1° to 70°, simulated for a wavelength of 1.5406 Å and lines 0.12° wide, each given by the reflection that adds the most at its top
| h k l | d (Å) | 2θ (°) | Peak's height (highest = 100) |
| --- | --- | --- | --- |
| 0 1 0 | 11.766 | 7.51 | 100 |
| 0 0 2 | 6.021 | 14.70 | 40 |
| 2 −2 0 | 4.169 | 21.30 | 31 |
| 1 1 2 | 3.797 | 23.41 | 36 |
| 2 −3 2 | 3.415 | 26.07 | 32 |
| −2 2 2 | 3.164 | 28.18 | 59 |

Mean square displacements in S2 at 300 K, in the learned potential (Å²)
| N | O | K | Se | Br |
| --- | --- | --- | --- | --- |
| 0.1873 | 0.0631 | 0.0583 | 0.0569 | 0.0764 |

Limits and warnings
Texture, absorption, anomalous scattering and diffuse scattering are left out.
The peaks' angles have no error bar, since the learned potential's relaxed structure is too far from DFT's for their lines to be compared.
No thermal expansion could be calculated for S2, so its cell is the static one, and a warm sample's lines would shift.
For these phonons DFT's structure of S2 was relaxed afresh in the learned potential, which changed it by 0.8% in volume and up to 0.35 Å in an atom's place. Only the thermal motion and expansion come from the result, which can differ from the search's structure too.
With the force constants interpolated between the supercell's own wave vectors, S2 has imaginary modes down to 0.21i THz, which are left out of any sum that meets them. At q = (1/2, 1/2, 0) in the conventional cell's reciprocal axes, interpolation gives 0.21i THz, and a supercell that holds that wave vector gives 0.11i THz. So the potential has a weak instability there, and values that hang on the lowest modes are unsure.
In S2 98% of the rms force at 100 K isn't harmonic, so its values at that temperature and above are rough.
No separate long-range electric term is added to the phonons, so the splitting of longitudinal from transverse optical modes is missing at Γ and rough near it.
